# A search for the first reaction for S1: Tb2H5Cl

Its self-consistent runs, the preliminary ones and those for corrections included. Energies and band edges depend on the cutoff and k-points, and different programs and functionals share no zero
| Program | Functional | Cutoff (eV) | Cell | Å³/atom | k-points | Energy (eV) | Pressure (GPa) | Largest force (eV/Å) |
| --- | --- | --- | --- | --- | --- | --- | --- | --- |
| VASP | r2scan+rvv10 (spin, 4f in the core) | 500 | Tb6H18 | 9.695 | 7 | −265.04803 |  | 0.0248 |
| VASP | r2scan+rvv10 (4f in the core) | 600 | Tb6H18 | 9.596 | 12 | −265.12017 | −0.007 | 0.0035 |
| VASP | r2scan+rvv10 (4f in the core) | 600 | Tb6H18 | 9.596 | 31 | −265.12179 | −0.072 | 0.0172 |
| VASP | r2scan+rvv10 (spin, 4f in the core) | 500 | Tb2H4Cl2 | 15.242 | 8 | −98.62972 |  | 0.0739 |
| VASP | r2scan+rvv10 (4f in the core) | 600 | Tb2H4Cl2 | 14.516 | 8 | −98.67443 | 0.028 | 0.0052 |
| VASP | r2scan+rvv10 (4f in the core) | 600 | Tb2H4Cl2 | 14.516 | 21 | −98.67525 | −0.011 | 0.0063 |
| VASP | r2scan+rvv10 (spin) | 500 | N4 | 22.291 | 15 | −36.05273 |  | 0.8849 |
| VASP | r2scan+rvv10 | 600 | N4 | 20.298 | 9 | −36.10098 | 0.019 | 0.0264 |
| VASP | r2scan+rvv10 | 600 | N4 | 20.020 | 9 | −36.10134 | 0.048 | 0.0305 |
| VASP | r2scan+rvv10 | 600 | N4 | 20.020 | 39 | −36.10165 | −0.016 | 0.0299 |
| VASP | r2scan+rvv10 (spin) | 500 | Al2N2 | 10.408 | 21 | −38.05245 |  | 0.0016 |
| VASP | r2scan+rvv10 | 600 | Al2N2 | 10.348 | 15 | −38.04971 | 0.057 | 0.0006 |
| VASP | r2scan+rvv10 | 600 | Al2N2 | 10.348 | 56 | −38.05494 | 0.065 | 0.0033 |
| VASP | r2scan+rvv10 (spin) | 500 | Al1N1 | 10.434 | 16 | −18.97749 |  | 0.0000 |
| VASP | r2scan+rvv10 | 600 | Al1N1 | 10.376 | 10 | −18.97318 | 0.041 | 0.0000 |
| VASP | r2scan+rvv10 | 600 | Al1N1 | 10.376 | 47 | −18.97982 | 0.050 | 0.0000 |
| VASP | r2scan+rvv10 (spin) | 500 | Al2N2 | 9.799 | 21 | −37.62397 |  | 0.0000 |
| VASP | r2scan+rvv10 | 600 | Al2N2 | 9.641 | 15 | −37.63010 | 0.262 | 0.0000 |
| VASP | r2scan+rvv10 | 600 | Al2N2 | 9.641 | 48 | −37.63108 | 0.267 | 0.0000 |
| VASP | r2scan+rvv10 (spin, 4f in the core) | 500 | Tb1N1 | 14.964 | 16 | −43.97548 |  | 0.0000 |
| VASP | r2scan+rvv10 (4f in the core) | 600 | Tb1N1 | 14.857 | 16 | −43.97688 | 0.071 | 0.0000 |
| VASP | r2scan+rvv10 (4f in the core) | 600 | Tb1N1 | 14.857 | 72 | −43.98571 | −0.122 | 0.0000 |
| VASP | r2scan+rvv10 (4f in the core) | 600 | Tb1N1 | 14.857 | 35 | −43.98475 | −0.090 | 0.0000 |
| VASP | r2scan+rvv10 (spin) | 500 | Al2H18N6Cl6 | 11.244 | 10 | −191.49167 |  | 0.2755 |
| VASP | r2scan+rvv10 | 600 | Al2H18N6Cl6 | 10.622 | 7 | −191.68564 | −0.003 | 0.0360 |
| VASP | r2scan+rvv10 | 600 | Al2H18N6Cl6 | 10.622 | 37 | −191.68729 | −0.100 | 0.0361 |
